# A search for the first reaction for S2: KLuBr4

Its self-consistent runs, the preliminary ones and those for corrections included. Energies and band edges depend on the cutoff and k-points, and different programs and functionals share no zero
| Program | Functional | Cutoff (eV) | Cell | Å³/atom | k-points | Energy (eV) | Pressure (GPa) | Largest force (eV/Å) |
| --- | --- | --- | --- | --- | --- | --- | --- | --- |
| VASP | r2scan+rvv10 (spin) | 500 | Lu2Br6 | 36.146 | 10 | −169.46352 |  | 0.1085 |
| VASP | r2scan+rvv10 | 600 | Lu2Br6 | 32.997 | 7 | −169.54857 | −0.035 | 0.0069 |
| VASP | r2scan+rvv10 | 600 | Lu2Br6 | 32.997 | 33 | −169.54949 | −0.031 | 0.0065 |
| VASP | r2scan+rvv10 (spin) | 500 | K8Lu4Br20 | 30.906 | 5 | −541.56782 |  | 0.0914 |
| VASP | r2scan+rvv10 | 600 | K8Lu4Br20 | 29.852 | 3 | −541.68129 | 0.022 | 0.0121 |
| VASP | r2scan+rvv10 | 600 | K8Lu4Br20 | 29.852 | 10 | −541.68988 | 0.018 | 0.0128 |
| VASP | r2scan+rvv10 (spin) | 500 | Si10O16 | 19.037 | 7 | −242.55733 |  | 0.3786 |
| VASP | r2scan+rvv10 | 600 | Si10O16 | 17.504 | 6 | −242.94727 | 0.052 | 0.3347 |
| VASP | r2scan+rvv10 | 600 | Si10O16 | 17.011 | 7 | −242.96819 | −0.034 | 0.0205 |
| VASP | r2scan+rvv10 | 600 | Si10O16 | 17.011 | 26 | −242.96538 | −0.014 | 0.0203 |
| VASP | r2scan+rvv10 (spin) | 500 | Si12O26 | 24.976 | 4 | −353.94019 |  | 2.5350 |
| VASP | r2scan+rvv10 (spin) | 600 | Si12O26 | 21.098 | 4 | −354.52098 | −0.023 | 0.0170 |
| VASP | r2scan+rvv10 (spin) | 600 | Si12O26 | 21.023 | 4 | −354.52001 | 0.006 | 0.0109 |
| VASP | r2scan+rvv10 | 500 | Si12O26 | 21.023 | 4 | −350.93926 |  | 1.7554 |
| VASP | r2scan+rvv10 (spin) | 500 | Si12O26 | 21.023 | 4 | −354.55551 |  | 0.0175 |
| VASP | r2scan+rvv10 (spin) | 500 | Si12O26 | 21.023 | 4 | −354.55069 |  | 0.0213 |
| VASP | r2scan+rvv10 (spin) | 500 | Si12O26 | 21.023 | 4 | −354.55154 |  | 0.0174 |
| VASP | r2scan+rvv10 (spin) | 500 | Si12O26 | 21.023 | 4 | −354.55284 |  | 0.0175 |
| VASP | r2scan+rvv10 (spin) | 600 | Si12O26 | 21.023 | 13 | −354.52013 | −0.004 | 0.0109 |
| VASP | r2scan+rvv10 (spin) | 500 | Si12O26 | 24.976 | 7 | −353.94163 |  | 2.5230 |
| VASP | r2scan+rvv10 (spin) | 500 | Si12O26 | 24.976 | 7 | −353.94149 |  | 2.5224 |
| VASP | r2scan+rvv10 (spin) | 500 | Si12O26 | 24.976 | 7 | −353.94225 |  | 2.5099 |
| VASP | r2scan+rvv10 (spin) | 500 | Si12O26 | 24.976 | 7 | −353.94192 |  | 2.5092 |
| VASP | r2scan+rvv10 (spin) | 600 | Si12O26 | 21.160 | 4 | −354.51588 | −0.037 | 0.0321 |
| VASP | r2scan+rvv10 (spin) | 600 | Si12O26 | 20.950 | 4 | −354.51518 | −0.002 | 0.0064 |
| VASP | r2scan+rvv10 (spin) | 500 | Si3O6 | 12.652 | 13 | −88.07432 |  | 0.0494 |
| VASP | r2scan+rvv10 | 600 | Si3O6 | 12.206 | 7 | −88.09408 | −0.076 | 0.0245 |
| VASP | r2scan+rvv10 | 600 | Si3O6 | 12.206 | 27 | −88.09413 | −0.070 | 0.0245 |
| VASP | r2scan+rvv10 (spin) | 500 | Si3O6 | 12.651 | 13 | −88.07486 |  | 0.0478 |
| VASP | r2scan+rvv10 | 600 | Si3O6 | 12.202 | 7 | −88.09402 | −0.085 | 0.0252 |
| VASP | r2scan+rvv10 | 600 | Si3O6 | 12.202 | 27 | −88.09409 | −0.089 | 0.0248 |
| VASP | r2scan+rvv10 (spin) | 500 | Si6O12 | 12.727 | 9 | −176.09849 |  | 0.1143 |
| VASP | r2scan+rvv10 | 600 | Si6O12 | 12.111 | 9 | −176.16789 | 0.106 | 0.0066 |
| VASP | r2scan+rvv10 | 600 | Si6O12 | 12.111 | 35 | −176.16784 | 0.053 | 0.0078 |
| VASP | r2scan+rvv10 (spin) | 500 | O4Si4Br8 | 30.754 | 7 | −188.74788 |  | 0.2339 |
| VASP | r2scan+rvv10 | 600 | O4Si4Br8 | 26.072 | 6 | −188.97466 | −0.036 | 0.0223 |
| VASP | r2scan+rvv10 | 600 | O4Si4Br8 | 26.035 | 6 | −188.97436 | 0.001 | 0.0058 |
| VASP | r2scan+rvv10 | 600 | O4Si4Br8 | 26.035 | 31 | −188.97719 | 0.008 | 0.0051 |
| VASP | r2scan+rvv10 (spin) | 500 | K4Si14O30 | 12.986 | 4 | −469.09912 |  | 0.0907 |
| VASP | r2scan+rvv10 | 600 | K4Si14O30 | 12.643 | 4 | −469.19702 | 0.031 | 0.0283 |
| VASP | r2scan+rvv10 | 600 | K4Si14O30 | 12.643 | 18 | −469.19849 | 0.043 | 0.0291 |
| VASP | r2scan+rvv10 (spin) | 500 | K12Lu4Br24 | 34.294 | 4 | −642.64694 |  | 0.0583 |
| VASP | r2scan+rvv10 | 600 | K12Lu4Br24 | 33.155 | 2 | −642.70493 | 0.025 | 0.0062 |
| VASP | r2scan+rvv10 | 600 | K12Lu4Br24 | 33.155 | 10 | −642.77321 | −0.011 | 0.0118 |
